# The removal of one atom for F3-1: K2AgPb3AuO6

Its self-consistent runs, the preliminary ones and those for corrections included. Energies and band edges depend on the cutoff and k-points, and different programs and functionals share no zero
| Program | Functional | Cutoff (eV) | Cell | Å³/atom | k-points | Energy (eV) | Pressure (GPa) | Largest force (eV/Å) |
| --- | --- | --- | --- | --- | --- | --- | --- | --- |
| VASP | r2scan+rvv10 | 600 | K1Ag1Pb3Au1O6 | 19.021 | 10 | −288.28046 | −0.022 | 0.1898 |
| VASP | r2scan+rvv10 (spin) | 600 | K1Ag1Pb3Au1O6 | 19.021 | 10 | −288.31159 | 0.125 | 0.1832 |
| VASP | r2scan+rvv10 (spin) | 600 | K1Ag1Pb3Au1O6 | 19.021 | 10 | −288.31159 | 0.128 | 0.1833 |
| VASP | r2scan+rvv10 (spin) | 600 | K1Ag1Pb3Au1O6 | 18.824 | 10 | −288.33277 | 0.019 | 0.0254 |
| VASP | r2scan+rvv10 | 600 | K1Ag1Pb3Au1O6 | 20.603 | 10 | −287.91468 | −0.089 | 0.3806 |
| VASP | r2scan+rvv10 (spin) | 600 | K1Ag1Pb3Au1O6 | 20.603 | 10 | −287.99173 | 0.118 | 0.1539 |
| VASP | r2scan+rvv10 (spin) | 600 | K1Ag1Pb3Au1O6 | 20.603 | 10 | −287.99173 | 0.116 | 0.1528 |
| VASP | r2scan+rvv10 (spin) | 600 | K1Ag1Pb3Au1O6 | 20.155 | 10 | −288.02391 | 0.003 | 0.0164 |
| VASP | r2scan+rvv10 (spin) | 600 | K1Ag1Pb3Au1O6 | 18.817 | 10 | −288.33300 | 0.008 | 0.0074 |
| VASP | r2scan+rvv10 (spin) | 600 | K1Ag1Pb3Au1O6 | 18.817 | 10 | −288.33304 | 0.020 | 0.0214 |
| VASP | r2scan+rvv10 (spin) | 600 | K1Ag1Pb3Au1O6 | 18.823 | 10 | −288.33303 | 0.017 | 0.0253 |
| VASP | r2scan+rvv10 (spin) | 600 | K1Ag1Pb3Au1O6 | 18.813 | 10 | −288.33301 | −0.003 | 0.0022 |
| VASP | r2scan+rvv10 (spin) | 600 | K1Ag1Pb3Au1O6 | 18.813 | 26 | −288.33581 | −0.017 | 0.0122 |
| VASP | r2scan+rvv10 | 600 | K2Ag1Pb3Au1O6 | 18.162 | 10 | −299.86228 | 0.021 | 0.0024 |
| VASP | r2scan+rvv10 | 600 | K2Ag1Pb3Au1O6 | 18.162 | 26 | −299.86694 | −0.011 | 0.0062 |
| VASP | r2scan+rvv10 (spin) | 600 | K2Ag1Pb3Au1O6 | 18.172 | 10 | −299.86216 | −0.045 | 0.0110 |
| VASP | r2scan+rvv10 (spin) | 600 | K2Ag1Pb3Au1O6 | 18.134 | 10 | −299.86203 | 0.086 | 0.0150 |
| VASP | r2scan+rvv10 | 600 | K2Ag1Pb3Au1O6 | 18.172 | 26 | −299.86684 | −0.062 | 0.0097 |
